# The study of a defect in HSE06 for F1-1: Mg2SbP3O12

Its self-consistent runs, the preliminary ones and those for corrections included. Energies and band edges depend on the cutoff and k-points, and different programs and functionals share no zero. A gap that is reported also takes in k-points off these meshes
| Program | Functional | Cutoff (eV) | Cell | Å³/atom | k-points | Energy (eV) | Band edges on its mesh (eV) | Pressure (GPa) | Largest force (eV/Å) |
| --- | --- | --- | --- | --- | --- | --- | --- | --- | --- |
| Our DFT code | r2scan+rvv10 | 500 | Mg4Sb2P6O24 | 10.974 | 14 | −38914.01121 | 5.6115 8.7457 | 0.381 | 0.0859 |
| Our DFT code | r2scan+rvv10 | 500 | Mg4Sb2P6O24 | 11.007 | 14 | −38914.01433 | 5.5717 8.7302 | 0.002 | 0.0079 |
| Our DFT code | r2scan+rvv10 | 500 | Mg4Sb2P6O24 | 11.007 | 61 | −38914.01441 | 5.5745 8.7301 | 0.002 | 0.0078 |
| Our DFT code | r2scan (the frozen core as stored) | 500 | Mg4Sb2P6O24 | 11.007 | 14 | −38929.07176 | 5.5774 8.7493 | 0.895 | 0.0992 |
| Our DFT code | r2scan (the frozen core as stored) | 500 | Mg4Sb2P6O24 | 11.007 | 61 | −38929.07184 | 5.5807 8.7493 | 0.895 | 0.0992 |
| Our DFT code | r2scan (the frozen core as stored) | 500 | Mg4Sb2P6O24 | 11.007 | 61 | −38929.07184 | 5.5807 8.7493 |  |  |
| Our DFT code | hse06 (the frozen core as stored) | 500 | Mg4Sb2P6O24 | 11.007 | 14 | −38845.29284 | 4.7057 9.0309 |  |  |
| Our DFT code | r2scan (the frozen core as stored) | 500 | Mg4Sb2P6O24 | 11.007 | 31 | −38929.07180 | 5.5807 8.7493 | 0.895 | 0.0992 |
| VASP | r2scan | 420 | Mg4Sb2P6O24 | 11.007 | 31 | −353.47626 |  | −3.066 | 0.2289 |
| VASP | r2scan+rvv10 | 420 | Mg4Sb2P6O24 | 11.007 | 31 | −347.81626 |  | −3.993 | 0.1560 |
| Our DFT code | r2scan | 500 | Mg4Sb2P6O24 | 11.007 | 14 | −38929.10563 | 5.5808 8.7545 | 1.010 | 0.0694 |
| Our DFT code | r2scan | 500 | Mg4Sb2P6O24 | 11.007 | 61 | −38929.10571 | 5.5840 8.7545 | 1.011 | 0.0694 |
| Our DFT code | r2scan | 500 | Mg4Sb2P6O24 | 11.007 | 14 | −38929.10563 | 5.5808 8.7545 |  |  |

Its other runs
| Program | Run | Functional | Cutoff or basis | Atoms | k-mesh | Charge | Energy (eV) | Levels round the gap (eV) |
| --- | --- | --- | --- | --- | --- | --- | --- | --- |
| VASP | supercell | pbesol | 300 eV | 108 | one point |  | −765.63297 | 3.363 3.400 5.973 6.083 |
| VASP | supercell | pbesol | 300 eV | 107 | one point | -2 | −746.70610 | 3.396 3.484 5.814 5.949 |
| VASP | supercell | pbesol | 300 eV | 107 | one point | -2 | −747.89961 | 3.788 3.902 5.795 6.007 |
| VASP | supercell | pbesol | 300 eV | 107 | one point | -2 | −747.33027 | 3.606 3.748 5.873 5.996 |
| VASP | supercell | pbesol | 300 eV | 107 | one point |  | −754.96401 | 3.187 3.221 3.294 5.878 |
| VASP | supercell | pbesol | 300 eV | 107 | one point |  | −754.96353 | 3.186 3.220 3.290 5.878 |
| VASP | supercell | pbesol | 300 eV | 107 | one point |  | −754.96331 | 3.185 3.220 3.288 5.880 |
| VASP | supercell | pbesol | 300 eV | 107 | one point | -1 | −751.69074 | 3.219 3.289 5.866 5.983; 3.196 3.536 3.685 5.869 |
| VASP | supercell | pbesol | 300 eV | 107 | one point | -1 | −751.68944 | 3.219 3.298 5.866 5.987; 3.190 3.541 3.695 5.869 |
| VASP | supercell | r2scan+rvv10 | 420 eV | 108 | one point |  | −1043.46599 | 2.649 2.683 6.015 6.125 |
| VASP | supercell | r2scan+rvv10 | 420 eV | 107 | one point | -2 | −1023.87086 | 3.113 3.213 5.846 6.056 |
| VASP | supercell | r2scan+rvv10 | 420 eV | 107 | one point |  | −1029.57698 | 2.485 2.522 2.596 5.923 |
| VASP | supercell | r2scan+rvv10 | 420 eV | 107 | one point | -1 | −1027.06600 | 2.477 2.519 5.915 6.037; 2.474 3.032 3.171 5.917 |
| VASP | supercell distorted for a carrier | pbesol | 300 eV | 107 | one point | -2 | −747.23259 | 4.565 5.223 5.716 6.051 |
| VASP | supercell distorted for a carrier | pbesol | 300 eV | 107 | one point | -2 | −747.22403 | 4.589 5.230 5.699 6.047 |
| VASP | supercell distorted for a carrier | pbesol | 300 eV | 107 | one point | -2 | −747.23681 | 4.563 5.218 5.714 6.051 |
| VASP | supercell distorted for a carrier | pbesol | 300 eV | 107 | one point | -2 | −747.18474 | 4.609 5.269 5.714 6.061 |
| VASP | supercell distorted for a carrier | r2scan+rvv10 | 420 eV | 107 | one point | -2 | −1023.01546 | 4.228 4.878 5.725 6.070 |
| VASP | supercell | pbesol | 300 eV | 107 | one point | -2 | −747.90076 | 3.780 3.902 5.792 6.012 |
| VASP | supercell | hse06 | 420 eV | 107 | one point | -2 | −906.99576 | 2.249 2.351 6.139 6.348 |
| VASP | supercell | hse06 | 420 eV | 108 | one point |  | −923.72996 | 1.760 1.797 6.309 6.418 |
| VASP | supercell | hse06 | 420 eV | 107 | one point | -1 | −909.94700 | 1.872 2.372 6.237 6.391; 1.875 2.377 3.511 6.238 |
